# More states and competing phases in DFT: La2Cr5O18

DFT here is VASP in r²SCAN+rVV10.

O, as DFT relaxed it:
C2/m; a 5.628, b 3.272, c 4.215, α 90.0, β 121.6, γ 90.0
O 4i 0.521 0.500 0.156
O–O contacts of 1.21 Å.

The relaxation of O on the coarser k-mesh, printed by the script:
step  energy/eV  volume/Å³  force/(eV/Å)  pressure/GPa  cycles
   1    -11.602     37.096        1.6861          -3.3      19
   2   -11.6032     36.359        1.6812        -3.323      12
   3   -11.6108     32.084        1.4125         -2.62      13
   4  -11.61164     31.813        1.3278         3.004      12
   5  -11.62405     36.474        0.3525        -0.935      14
   6  -11.62739     34.811        0.1658        -0.515      12
   7  -11.62689     31.366        0.0635          0.44      13
   8  -11.63092     33.064        0.2554        -0.515      13
   9  -11.63252     32.194          0.31        -0.506      11
  10  -11.63317      32.34        0.2846         0.635      12
  11  -11.63546     32.888        0.1296        -0.302      12
  12  -11.63578     32.996        0.1049        -0.259      11
  13  -11.63597     33.188        0.0408        -0.013      12
  14  -11.63599     33.132        0.0681        -0.212      12
  15  -11.63602     33.067        0.0033        -0.077      12

VASP's OSZICAR for O, on the final 13×12×9 k-mesh:
       N       E                     dE             d eps       ncg     rms          rms(c)
DAV:   1     0.924235647541E+02    0.92424E+02   -0.62849E+03 53452   0.767E+02
DAV:   2    -0.907791210461E+01   -0.10150E+03   -0.86574E+02 66642   0.289E+02
DAV:   3    -0.157691580468E+02   -0.66912E+01   -0.65895E+01 77135   0.691E+01
DAV:   4    -0.158821617961E+02   -0.11300E+00   -0.11291E+00 70098   0.115E+01
DAV:   5    -0.158847938028E+02   -0.26320E-02   -0.26316E-02 74327   0.192E+00
DAV:   6    -0.158848736422E+02   -0.79839E-04   -0.79832E-04 71868   0.349E-01    0.607E+00
DAV:   7    -0.115517172039E+02    0.43332E+01   -0.76151E-01 62070   0.124E+01    0.411E+00
DAV:   8    -0.116418191505E+02   -0.90102E-01   -0.29687E-01 72993   0.553E+00    0.193E+00
DAV:   9    -0.116138669976E+02    0.27952E-01   -0.87754E-02 82262   0.281E+00    0.983E-01
DAV:  10    -0.116348088133E+02   -0.20942E-01   -0.29323E-02 63256   0.196E+00    0.320E-01
DAV:  11    -0.116356508502E+02   -0.84204E-03   -0.21245E-03 70067   0.524E-01    0.127E-01
DAV:  12    -0.116357506464E+02   -0.99796E-04   -0.32597E-04 62289   0.226E-01    0.687E-02
DAV:  13    -0.116358714307E+02   -0.12078E-03   -0.10593E-04 60684   0.107E-01    0.123E-02
DAV:  14    -0.116358758761E+02   -0.44454E-05   -0.63748E-06 76452   0.201E-02    0.783E-03
DAV:  15    -0.116358775568E+02   -0.16807E-05   -0.58867E-06 61994   0.245E-02    0.395E-03
DAV:  16    -0.116358774817E+02    0.75140E-07   -0.82432E-07 63200   0.829E-03
   1 F= -.11635877E+02 E0= -.11635877E+02  d E =-.855433E-19  mag=     2.0000

Cr8O21, as DFT relaxed it:
P-1; a 5.382, b 6.499, c 11.751, α 75.8, β 88.8, γ 77.8
Cr 2i 0.700 0.670 0.108
Cr 2i 0.338 0.136 0.257
Cr 2i 0.844 0.147 0.069
Cr 2i 0.734 0.263 0.521
O 2i 0.379 0.958 0.397
O 2i 0.188 0.788 0.601
O 2i 0.261 0.378 0.264
O 2i 0.087 0.160 0.940
O 2i 0.685 0.620 0.245
O 2i 0.583 0.202 0.950
O 2i 0.608 0.097 0.189
O 2i 0.025 0.714 0.416
O 2i 0.793 0.449 0.061
O 2i 0.882 0.921 0.817
O 1h 0.500 0.500 0.500
Cr has 4 or 6 O at 1.56–1.98 Å, not counting any longer bonds.

The relaxation of Cr8O21 on the coarser k-mesh, printed by the script:
step   energy/eV  volume/Å³  force/(eV/Å)  pressure/GPa  cycles
   1  -306.13834    421.525        0.7379        -3.533      23
   2  -306.22663    413.238        0.7371        -3.266      12
   3  -306.34728    403.179        0.5329        -2.209      13
   4  -306.43807    390.082        0.1585        -0.428      13
   5  -306.43574    389.268        0.1362        -0.105      14
   6  -306.45015    388.771        0.0618         0.194      12
   7  -306.45101    389.107        0.0283        -0.002      12

VASP's OSZICAR for Cr8O21, on the final 5×4×2 k-mesh:
       N       E                     dE             d eps       ncg     rms          rms(c)
DAV:   1     0.691050848262E+04    0.69105E+04   -0.11117E+05 15632   0.219E+03
DAV:   2     0.131809648752E+04   -0.55924E+04   -0.53440E+04 19560   0.121E+03
DAV:   3    -0.930250782528E+02   -0.14111E+04   -0.12976E+04 26088   0.743E+02
DAV:   4    -0.445032455529E+03   -0.35201E+03   -0.32583E+03 27528   0.464E+02
DAV:   5    -0.500753714537E+03   -0.55721E+02   -0.54200E+02 27160   0.227E+02
DAV:   6    -0.508711546219E+03   -0.79578E+01   -0.77921E+01 27256   0.619E+01    0.977E+01
DAV:   7    -0.304958902354E+03    0.20375E+03   -0.14485E+02 25168   0.184E+02    0.473E+01
DAV:   8    -0.308768815944E+03   -0.38099E+01   -0.94386E+01 26552   0.990E+01    0.457E+01
DAV:   9    -0.307104289320E+03    0.16645E+01   -0.11552E+01 25864   0.477E+01    0.405E+01
DAV:  10    -0.309046575358E+03   -0.19423E+01   -0.17713E+00 27256   0.217E+01    0.303E+01
DAV:  11    -0.307820523454E+03    0.12261E+01   -0.12203E+01 23554   0.943E+01    0.161E+01
DAV:  12    -0.306081023661E+03    0.17395E+01   -0.27976E+00 26376   0.366E+01    0.573E+00
DAV:  13    -0.306503286207E+03   -0.42226E+00   -0.73204E-01 26944   0.117E+01    0.366E+00
DAV:  14    -0.306475398976E+03    0.27887E-01   -0.97124E-02 26304   0.560E+00    0.180E+00
DAV:  15    -0.306480695706E+03   -0.52967E-02   -0.78107E-02 25992   0.687E+00    0.178E+00
DAV:  16    -0.306458372429E+03    0.22323E-01   -0.45844E-02 23736   0.447E+00    0.697E-01
DAV:  17    -0.306456823747E+03    0.15487E-02   -0.15043E-02 27104   0.128E+00    0.380E-01
DAV:  18    -0.306455245427E+03    0.15783E-02   -0.28902E-03 25976   0.900E-01    0.174E-01
DAV:  19    -0.306455035285E+03    0.21014E-03   -0.86721E-04 25984   0.427E-01    0.849E-02
DAV:  20    -0.306454987280E+03    0.48004E-04   -0.39178E-04 25168   0.293E-01    0.500E-02
DAV:  21    -0.306454985250E+03    0.20301E-05   -0.97255E-05 19920   0.151E-01    0.289E-02
DAV:  22    -0.306454982424E+03    0.28267E-05   -0.38896E-05 15776   0.913E-02
   1 F= -.30645498E+03 E0= -.30645498E+03  d E =-.507509E-80  mag=     5.9967

CrO3, as DFT relaxed it:
Ama2; a 5.681, b 8.273, c 4.669, α 90.0, β 90.0, γ 90.0
Cr 4b 0.250 0.103 0.493
O 4b 0.750 0.382 0.327
O 4b 0.750 0.223 0.862
O 4a 0.500 0.000 0.377
Cr has 4 O at 1.56–1.74 Å.

The relaxation of CrO3 on the coarser k-mesh, printed by the script:
step  energy/eV  volume/Å³  force/(eV/Å)  pressure/GPa  cycles
   1  -80.81726    115.092        0.6281        -2.723      11
   2  -80.82707    112.804         0.618        -2.332      11
   3  -80.84376    109.092        0.0304         0.205      11
   4  -80.84504    109.699        0.0151         0.049      11

VASP's OSZICAR for CrO3, on the final 6×6×4 k-mesh:
       N       E                     dE             d eps       ncg     rms          rms(c)
DAV:   1    -0.822634435254E+02   -0.82263E+02   -0.22171E+00  6232   0.629E+01    0.102E+01
DAV:   2    -0.861130769168E+02   -0.38496E+01   -0.61135E+00  7176   0.124E+02    0.244E+01
DAV:   3    -0.809607348911E+02    0.51523E+01   -0.32060E+00  7080   0.103E+02    0.168E+00
DAV:   4    -0.808685253565E+02    0.92210E-01   -0.67264E-01  6792   0.665E+00    0.148E+00
DAV:   5    -0.808477195670E+02    0.20806E-01   -0.20929E-02  7144   0.474E+00    0.501E-01
DAV:   6    -0.808458758441E+02    0.18437E-02   -0.75992E-03  7088   0.267E+00    0.234E-01
DAV:   7    -0.808458973424E+02   -0.21498E-04   -0.70952E-04  6328   0.432E-01    0.129E-01
DAV:   8    -0.808458462920E+02    0.51050E-04   -0.16262E-04  7168   0.290E-01    0.626E-02
DAV:   9    -0.808458371618E+02    0.91302E-05   -0.16980E-05  5664   0.868E-02    0.415E-02
DAV:  10    -0.808458255917E+02    0.11570E-04   -0.28036E-05  5760   0.147E-01    0.923E-03
DAV:  11    -0.808458251970E+02    0.39469E-06   -0.23628E-06  2856   0.291E-02
   1 F= -.80845825E+02 E0= -.80845825E+02  d E =-.101777E-18

Cr2O5, as DFT relaxed it:
Pmmn (origin choice 1); a 3.608, b 10.732, c 4.586, α 90.0, β 90.0, γ 90.0
Cr 4e 0.000 0.653 0.619
O 4e 0.500 0.680 0.515
O 4e 0.000 0.351 0.956
O 2b 0.500 0.000 0.525
Cr has 5 O at 1.55–1.89 Å, not counting any longer bonds.

The relaxation of Cr2O5 on the coarser k-mesh, printed by the script:
step   energy/eV  volume/Å³  force/(eV/Å)  pressure/GPa  cycles
   1  -149.45182     184.51        0.7921        -2.227      24
   2  -149.46998    180.824        0.7767        -1.662      11
   3  -149.49522    177.101        0.4914        -0.759      11
   4  -149.50685    178.443         0.061        -0.098      14
   5  -149.50881    176.987        0.0237         0.098      11
   6  -149.50927    177.843        0.0243        -0.095      13
   7  -149.50932    177.586        0.0017         0.031      11

VASP's OSZICAR for Cr2O5, on the final 6×5×2 k-mesh:
       N       E                     dE             d eps       ncg     rms          rms(c)
DAV:   1     0.318440953319E+04    0.31844E+04   -0.56967E+04  8632   0.222E+03
DAV:   2     0.488728391173E+03   -0.26957E+04   -0.25894E+04 10422   0.119E+03
DAV:   3    -0.115047811797E+03   -0.60378E+03   -0.55502E+03 13992   0.643E+02
DAV:   4    -0.230357158923E+03   -0.11531E+03   -0.10871E+03 14632   0.317E+02
DAV:   5    -0.244947322704E+03   -0.14590E+02   -0.14141E+02 14496   0.105E+02
DAV:   6    -0.246811732471E+03   -0.18644E+01   -0.17999E+01 14520   0.349E+01    0.647E+01
DAV:   7    -0.150128105349E+03    0.96684E+02   -0.67041E+01 13760   0.173E+02    0.303E+01
DAV:   8    -0.150965595167E+03   -0.83749E+00   -0.35161E+01 14216   0.103E+02    0.289E+01
DAV:   9    -0.153274848256E+03   -0.23093E+01   -0.38581E+00 14764   0.245E+01    0.326E+01
DAV:  10    -0.152650105175E+03    0.62474E+00   -0.15424E+00 14528   0.190E+01    0.243E+01
DAV:  11    -0.152761111625E+03   -0.11101E+00   -0.55218E-01 14952   0.121E+01    0.215E+01
DAV:  12    -0.149821684824E+03    0.29394E+01   -0.17643E+00 13872   0.485E+01    0.847E+00
DAV:  13    -0.149751744291E+03    0.69941E-01   -0.37360E-01 13912   0.507E+00    0.815E+00
DAV:  14    -0.149722035187E+03    0.29709E-01   -0.24471E-02 14848   0.168E+00    0.749E+00
DAV:  15    -0.149536085311E+03    0.18595E+00   -0.26328E-01 14858   0.958E+00    0.344E+00
DAV:  16    -0.149513292856E+03    0.22792E-01   -0.11918E-01 14856   0.567E+00    0.247E+00
DAV:  17    -0.149506842162E+03    0.64507E-02   -0.48658E-02 14846   0.352E+00    0.140E+00
DAV:  18    -0.149507517281E+03   -0.67512E-03   -0.33040E-02 14592   0.215E+00    0.754E-01
DAV:  19    -0.149508975282E+03   -0.14580E-02   -0.37111E-03 14024   0.853E-01    0.602E-01
DAV:  20    -0.149508979917E+03   -0.46348E-05   -0.59463E-03 14328   0.715E-01    0.226E-01
DAV:  21    -0.149509033643E+03   -0.53726E-04   -0.69085E-04 12952   0.306E-01    0.140E-01
DAV:  22    -0.149508992431E+03    0.41212E-04   -0.49544E-04 13968   0.319E-01    0.712E-02
DAV:  23    -0.149508984621E+03    0.78107E-05   -0.11594E-04 12536   0.232E-01    0.214E-02
DAV:  24    -0.149508984844E+03   -0.22332E-06   -0.67368E-06  5728   0.660E-02
   1 F= -.14950898E+03 E0= -.14950898E+03  d E =-.139835E-13  mag=     3.9999
